# A comparison of methods: Na5Zn3CuSi3Se3Cl18 (part 2 of 2)

The nominal charges in Na5Zn3CuSi3Se3Cl18 are Na +1, Zn +2, Cu +1, Si +4, Se -2 and Cl -1.

VASP's OUTCAR for polymorph S10, relaxed in r2SCAN+rVV10
  FREE ENERGIE OF THE ION-ELECTRON SYSTEM (eV)
  ---------------------------------------------------
  free  energy   TOTEN  =      -271.72175423 eV
  energy  without entropy=     -271.72175423  energy(sigma->0) =     -271.72175423
  in kB      -0.49544    -0.42371    -0.64842    -0.11540    -0.07069     0.17897
  external pressure =       -0.52 kB  Pullay stress =        0.00 kB
 VOLUME and BASIS-vectors are now :
 -----------------------------------------------------------------------------
  energy-cutoff  :      600.00
  volume of cell :      842.41
      direct lattice vectors                 reciprocal lattice vectors
     6.718753526  0.025315376  0.025853770     0.148710795  0.006843166  0.026131004
    -0.460602173  9.995851539  0.003568437    -0.000425854  0.100017333  0.012734372
    -2.128266734 -1.604673973 12.532135703    -0.000306669 -0.000042597  0.079737325
  length of vectors
     6.718850961 10.006458669 12.812451878     0.151144166  0.100825654  0.079737926

VASP's OUTCAR for polymorph S11, relaxed in r2SCAN+D3(BJ)
  FREE ENERGIE OF THE ION-ELECTRON SYSTEM (eV)
  ---------------------------------------------------
  free  energy   TOTEN  =      -282.97914089 eV
  energy  without entropy=     -282.97914089  energy(sigma->0) =     -282.97914089
 Edisp (eV)   -3.21454
  in kB      -0.45606    -0.20470    -0.55028     0.05382     0.05589     0.02545
  external pressure =       -0.40 kB  Pullay stress =        0.00 kB
 VOLUME and BASIS-vectors are now :
 -----------------------------------------------------------------------------
  energy-cutoff  :      600.00
  volume of cell :      839.52
      direct lattice vectors                 reciprocal lattice vectors
     6.719420047 -0.004329908 -0.003478435     0.148842399  0.011075469  0.024908198
    -0.741606137  9.950792266  0.006935313     0.000070659  0.100491829  0.011403207
    -1.995356774 -1.423428573 12.556461483     0.000041194 -0.000052437  0.079640873
  length of vectors
     6.719422342  9.978391377 12.793448422     0.151318023  0.101136768  0.079640901

VASP's OUTCAR for polymorph S11, relaxed in r2SCAN+D4
  FREE ENERGIE OF THE ION-ELECTRON SYSTEM (eV)
  ---------------------------------------------------
  free  energy   TOTEN  =      -282.09320387 eV
  energy  without entropy=     -282.09320387  energy(sigma->0) =     -282.09320387
  Edisp (eV):   -2.28213
  in kB      -0.51736    -0.28680    -0.56017     0.05499     0.04600     0.00355
  external pressure =       -0.45 kB  Pullay stress =        0.00 kB
 VOLUME and BASIS-vectors are now :
 -----------------------------------------------------------------------------
  energy-cutoff  :      600.00
  volume of cell :      854.32
      direct lattice vectors                 reciprocal lattice vectors
     6.749863376 -0.004361524 -0.016574259     0.148219692  0.011011896  0.025017268
    -0.744983768 10.008767551  0.008224491     0.000092364  0.099909971  0.011323992
    -2.028819653 -1.431950391 12.650442712     0.000194133 -0.000050527  0.079074032
  length of vectors
     6.749885134 10.036458357 12.891869217     0.150718953  0.100549707  0.079074286

VASP's OUTCAR for polymorph S11, relaxed in r2SCAN+rVV10
  FREE ENERGIE OF THE ION-ELECTRON SYSTEM (eV)
  ---------------------------------------------------
  free  energy   TOTEN  =      -271.72552210 eV
  energy  without entropy=     -271.72552210  energy(sigma->0) =     -271.72552210
  in kB      -0.45485    -0.22967    -0.59334    -0.08787    -0.07154     0.10380
  external pressure =       -0.43 kB  Pullay stress =        0.00 kB
 VOLUME and BASIS-vectors are now :
 -----------------------------------------------------------------------------
  energy-cutoff  :      600.00
  volume of cell :      836.06
      direct lattice vectors                 reciprocal lattice vectors
     6.723417540  0.024682152  0.028180054     0.148584630  0.011574538  0.025472295
    -0.772054902  9.901353729  0.004393045    -0.000419023  0.100958494  0.011546834
    -2.038310020 -1.443336533 12.545689211    -0.000333603 -0.000061351  0.079647395
  length of vectors
     6.723521900  9.931409454 12.791882029     0.151195899  0.101617531  0.079648117

VASP's OUTCAR for NaCl, relaxed in r2SCAN+D3(BJ)
  FREE ENERGIE OF THE ION-ELECTRON SYSTEM (eV)
  ---------------------------------------------------
  free  energy   TOTEN  =       -14.00956300 eV
  energy  without entropy=      -14.00956300  energy(sigma->0) =      -14.00956300
 Edisp (eV)   -0.21570
  in kB       0.08290     0.08290     0.08290    -0.00000     0.00000     0.00000
  external pressure =        0.08 kB  Pullay stress =        0.00 kB
 VOLUME and BASIS-vectors are now :
 -----------------------------------------------------------------------------
  energy-cutoff  :      600.00
  volume of cell :       42.53
      direct lattice vectors                 reciprocal lattice vectors
    -0.000000000  2.770423154  2.770423154    -0.180477845  0.180477845  0.180477845
     2.770423154  0.000000000  2.770423154     0.180477845 -0.180477845  0.180477845
     2.770423154  2.770423154 -0.000000000     0.180477845  0.180477845 -0.180477845
  length of vectors
     3.917969998  3.917969998  3.917969998     0.312596797  0.312596797  0.312596797

VASP's OUTCAR for NaCl, relaxed in r2SCAN+D4
  FREE ENERGIE OF THE ION-ELECTRON SYSTEM (eV)
  ---------------------------------------------------
  free  energy   TOTEN  =       -13.87803198 eV
  energy  without entropy=      -13.87803198  energy(sigma->0) =      -13.87803198
  Edisp (eV):   -0.08149
  in kB      -0.00130    -0.00130    -0.00130    -0.00000    -0.00000    -0.00000
  external pressure =       -0.00 kB  Pullay stress =        0.00 kB
 VOLUME and BASIS-vectors are now :
 -----------------------------------------------------------------------------
  energy-cutoff  :      600.00
  volume of cell :       43.31
      direct lattice vectors                 reciprocal lattice vectors
     0.000000000  2.787208837  2.787208837    -0.179390935  0.179390935  0.179390935
     2.787208837  0.000000000  2.787208837     0.179390935 -0.179390935  0.179390935
     2.787208837  2.787208837 -0.000000000     0.179390935  0.179390935 -0.179390935
  length of vectors
     3.941708538  3.941708538  3.941708538     0.310714214  0.310714214  0.310714214

VASP's OUTCAR for NaCl, relaxed in r2SCAN+rVV10
  FREE ENERGIE OF THE ION-ELECTRON SYSTEM (eV)
  ---------------------------------------------------
  free  energy   TOTEN  =       -13.31332469 eV
  energy  without entropy=      -13.31332469  energy(sigma->0) =      -13.31332469
  in kB       0.11879     0.11879     0.11879    -0.00000    -0.00000     0.00000
  external pressure =        0.12 kB  Pullay stress =        0.00 kB
 VOLUME and BASIS-vectors are now :
 -----------------------------------------------------------------------------
  energy-cutoff  :      600.00
  volume of cell :       42.78
      direct lattice vectors                 reciprocal lattice vectors
    -0.000000000  2.775800022  2.775800022    -0.180128250  0.180128250  0.180128250
     2.775800022 -0.000000000  2.775800022     0.180128250 -0.180128250  0.180128250
     2.775800022  2.775800022 -0.000000000     0.180128250  0.180128250 -0.180128250
  length of vectors
     3.925574038  3.925574038  3.925574038     0.311991281  0.311991281  0.311991281

VASP's OUTCAR for Cu3Se2, relaxed in r2SCAN+D3(BJ)
  FREE ENERGIE OF THE ION-ELECTRON SYSTEM (eV)
  ---------------------------------------------------
  free  energy   TOTEN  =      -126.44635882 eV
  energy  without entropy=     -126.39370413  energy(sigma->0) =     -126.42003148
 Edisp (eV)   -2.09813
  in kB      -6.85790    -6.85790    -5.82737     0.00000     0.00000     0.00000
  external pressure =       -6.51 kB  Pullay stress =        0.00 kB
 VOLUME and BASIS-vectors are now :
 -----------------------------------------------------------------------------
  energy-cutoff  :      600.00
  volume of cell :      169.18
      direct lattice vectors                 reciprocal lattice vectors
     0.000000000  0.000000000  4.291672246     0.000000000  0.000000000  0.233009406
     6.278505745  0.000000000  0.000000000     0.159273566  0.000000000  0.000000000
     0.000000000  6.278505745  0.000000000     0.000000000  0.159273566  0.000000000
  length of vectors
     4.291672246  6.278505745  6.278505745     0.233009406  0.159273566  0.159273566

VASP's OUTCAR for Cu3Se2, relaxed in r2SCAN+D4
  FREE ENERGIE OF THE ION-ELECTRON SYSTEM (eV)
  ---------------------------------------------------
  free  energy   TOTEN  =      -125.96909954 eV
  energy  without entropy=     -125.91601813  energy(sigma->0) =     -125.94255883
  Edisp (eV):   -1.60859
  in kB      -6.94780    -6.94780    -6.33879     0.00000     0.00000     0.00000
  external pressure =       -6.74 kB  Pullay stress =        0.00 kB
 VOLUME and BASIS-vectors are now :
 -----------------------------------------------------------------------------
  energy-cutoff  :      600.00
  volume of cell :      170.39
      direct lattice vectors                 reciprocal lattice vectors
     0.000000000  0.000000000  4.300033965     0.000000000  0.000000000  0.232556303
     6.294833248  0.000000000  0.000000000     0.158860443  0.000000000  0.000000000
     0.000000000  6.294833248  0.000000000     0.000000000  0.158860443  0.000000000
  length of vectors
     4.300033965  6.294833248  6.294833248     0.232556303  0.158860443  0.158860443

VASP's OUTCAR for Cu3Se2, relaxed in r2SCAN+rVV10
  FREE ENERGIE OF THE ION-ELECTRON SYSTEM (eV)
  ---------------------------------------------------
  free  energy   TOTEN  =      -121.79301920 eV
  energy  without entropy=     -121.73986467  energy(sigma->0) =     -121.76644193
  in kB      -6.40400    -6.40400    -5.49022     0.00000     0.00000     0.00000
  external pressure =       -6.10 kB  Pullay stress =        0.00 kB
 VOLUME and BASIS-vectors are now :
 -----------------------------------------------------------------------------
  energy-cutoff  :      600.00
  volume of cell :      170.73
      direct lattice vectors                 reciprocal lattice vectors
     0.000000000  0.000000000  4.301437508     0.000000000  0.000000000  0.232480420
     6.300156607  0.000000000  0.000000000     0.158726213  0.000000000  0.000000000
     0.000000000  6.300156607  0.000000000     0.000000000  0.158726213  0.000000000
  length of vectors
     4.301437508  6.300156607  6.300156607     0.232480420  0.158726213  0.158726213

VASP's OUTCAR for ZnSe, relaxed in r2SCAN+D3(BJ)
  FREE ENERGIE OF THE ION-ELECTRON SYSTEM (eV)
  ---------------------------------------------------
  free  energy   TOTEN  =       -25.21594703 eV
  energy  without entropy=      -25.21594703  energy(sigma->0) =      -25.21594703
 Edisp (eV)   -0.31050
  in kB      -0.50563    -0.50563    -0.50563    -0.00000     0.00000     0.00000
  external pressure =       -0.51 kB  Pullay stress =        0.00 kB
 VOLUME and BASIS-vectors are now :
 -----------------------------------------------------------------------------
  energy-cutoff  :      600.00
  volume of cell :       44.79
      direct lattice vectors                 reciprocal lattice vectors
     0.000000000  2.818674914  2.818674914    -0.177388317  0.177388317  0.177388317
     2.818674914 -0.000000000  2.818674914     0.177388317 -0.177388317  0.177388317
     2.818674914  2.818674914 -0.000000000     0.177388317  0.177388317 -0.177388317
  length of vectors
     3.986208291  3.986208291  3.986208291     0.307245578  0.307245578  0.307245578

VASP's OUTCAR for ZnSe, relaxed in r2SCAN+D4
  FREE ENERGIE OF THE ION-ELECTRON SYSTEM (eV)
  ---------------------------------------------------
  free  energy   TOTEN  =       -25.13836748 eV
  energy  without entropy=      -25.13836748  energy(sigma->0) =      -25.13836748
  Edisp (eV):   -0.23175
  in kB      -0.46466    -0.46466    -0.46466    -0.00000     0.00000    -0.00000
  external pressure =       -0.46 kB  Pullay stress =        0.00 kB
 VOLUME and BASIS-vectors are now :
 -----------------------------------------------------------------------------
  energy-cutoff  :      600.00
  volume of cell :       45.01
      direct lattice vectors                 reciprocal lattice vectors
    -0.000000000  2.823294127  2.823294127    -0.177098091  0.177098091  0.177098091
     2.823294127 -0.000000000  2.823294127     0.177098091 -0.177098091  0.177098091
     2.823294127  2.823294127 -0.000000000     0.177098091  0.177098091 -0.177098091
  length of vectors
     3.992740846  3.992740846  3.992740846     0.306742891  0.306742891  0.306742891

VASP's OUTCAR for ZnSe, relaxed in r2SCAN+rVV10
  FREE ENERGIE OF THE ION-ELECTRON SYSTEM (eV)
  ---------------------------------------------------
  free  energy   TOTEN  =       -24.30960991 eV
  energy  without entropy=      -24.30960991  energy(sigma->0) =      -24.30960991
  in kB      -0.39399    -0.39399    -0.39399    -0.00000     0.00000    -0.00000
  external pressure =       -0.39 kB  Pullay stress =        0.00 kB
 VOLUME and BASIS-vectors are now :
 -----------------------------------------------------------------------------
  energy-cutoff  :      600.00
  volume of cell :       44.99
      direct lattice vectors                 reciprocal lattice vectors
    -0.000000000  2.822847614  2.822847614    -0.177126104  0.177126104  0.177126104
     2.822847614  0.000000000  2.822847614     0.177126104 -0.177126104  0.177126104
     2.822847614  2.822847614 -0.000000000     0.177126104  0.177126104 -0.177126104
  length of vectors
     3.992109380  3.992109380  3.992109380     0.306791411  0.306791411  0.306791411

VASP's OUTCAR for Na2ZnCl4, relaxed in r2SCAN+D3(BJ)
  FREE ENERGIE OF THE ION-ELECTRON SYSTEM (eV)
  ---------------------------------------------------
  free  energy   TOTEN  =      -213.92900285 eV
  energy  without entropy=     -213.92900285  energy(sigma->0) =     -213.92900285
 Edisp (eV)   -2.68231
  in kB      -0.16334    -0.37549    -0.18428     0.00000     0.00000     0.00000
  external pressure =       -0.24 kB  Pullay stress =        0.00 kB
 VOLUME and BASIS-vectors are now :
 -----------------------------------------------------------------------------
  energy-cutoff  :      600.00
  volume of cell :      674.69
      direct lattice vectors                 reciprocal lattice vectors
     0.000000000  0.000000000 -6.342399018    -0.000000000 -0.000000000 -0.157669046
     0.000000000 -7.905903438  0.000000000    -0.000000000 -0.126487758 -0.000000000
   -13.455560146  0.000000000  0.000000000    -0.074318719 -0.000000000 -0.000000000
  length of vectors
     6.342399018  7.905903438 13.455560146     0.157669046  0.126487758  0.074318719

VASP's OUTCAR for Na2ZnCl4, relaxed in r2SCAN+D4
  FREE ENERGIE OF THE ION-ELECTRON SYSTEM (eV)
  ---------------------------------------------------
  free  energy   TOTEN  =      -212.75888652 eV
  energy  without entropy=     -212.75888652  energy(sigma->0) =     -212.75888652
  Edisp (eV):   -1.48244
  in kB      -0.24279    -0.38940    -0.24440     0.00000    -0.00000     0.00000
  external pressure =       -0.29 kB  Pullay stress =        0.00 kB
 VOLUME and BASIS-vectors are now :
 -----------------------------------------------------------------------------
  energy-cutoff  :      600.00
  volume of cell :      684.41
      direct lattice vectors                 reciprocal lattice vectors
     0.000000000  0.000000000 -6.357492988    -0.000000000 -0.000000000 -0.157294707
     0.000000000 -7.944095098  0.000000000    -0.000000000 -0.125879661 -0.000000000
   -13.551399500  0.000000000  0.000000000    -0.073793116 -0.000000000 -0.000000000
  length of vectors
     6.357492988  7.944095098 13.551399500     0.157294707  0.125879661  0.073793116

VASP's OUTCAR for Na2ZnCl4, relaxed in r2SCAN+rVV10
  FREE ENERGIE OF THE ION-ELECTRON SYSTEM (eV)
  ---------------------------------------------------
  free  energy   TOTEN  =      -203.60349823 eV
  energy  without entropy=     -203.60349823  energy(sigma->0) =     -203.60349823
  in kB      -0.38036    -0.48207    -0.23914     0.00000     0.00000     0.00000
  external pressure =       -0.37 kB  Pullay stress =        0.00 kB
 VOLUME and BASIS-vectors are now :
 -----------------------------------------------------------------------------
  energy-cutoff  :      600.00
  volume of cell :      675.05
      direct lattice vectors                 reciprocal lattice vectors
     0.000000000  0.000000000 -6.344120627    -0.000000000 -0.000000000 -0.157626259
     0.000000000 -7.904094191  0.000000000    -0.000000000 -0.126516711 -0.000000000
   -13.462113091  0.000000000  0.000000000    -0.074282543 -0.000000000 -0.000000000
  length of vectors
     6.344120627  7.904094191 13.462113091     0.157626259  0.126516711  0.074282543

VASP's OUTCAR for Cu, relaxed in r2SCAN+D3(BJ)
  FREE ENERGIE OF THE ION-ELECTRON SYSTEM (eV)
  ---------------------------------------------------
  free  energy   TOTEN  =       -11.14445725 eV
  energy  without entropy=      -11.14296166  energy(sigma->0) =      -11.14370945
 Edisp (eV)   -0.29137
  in kB     -13.86825   -13.86825   -13.86825    -0.00000     0.00000     0.00000
  external pressure =      -13.87 kB  Pullay stress =        0.00 kB
 VOLUME and BASIS-vectors are now :
 -----------------------------------------------------------------------------
  energy-cutoff  :      600.00
  volume of cell :       11.13
      direct lattice vectors                 reciprocal lattice vectors
    -0.000000000  1.771993794  1.771993794    -0.282168031  0.282168031  0.282168031
     1.771993794 -0.000000000  1.771993794     0.282168031 -0.282168031  0.282168031
     1.771993794  1.771993794 -0.000000000     0.282168031  0.282168031 -0.282168031
  length of vectors
     2.505977656  2.505977656  2.505977656     0.488729366  0.488729366  0.488729366

VASP's OUTCAR for Cu, relaxed in r2SCAN+D4
  FREE ENERGIE OF THE ION-ELECTRON SYSTEM (eV)
  ---------------------------------------------------
  free  energy   TOTEN  =       -11.05715427 eV
  energy  without entropy=      -11.05565161  energy(sigma->0) =      -11.05640294
  Edisp (eV):   -0.20130
  in kB     -15.65934   -15.65934   -15.65934    -0.00000     0.00000     0.00000
  external pressure =      -15.66 kB  Pullay stress =        0.00 kB
 VOLUME and BASIS-vectors are now :
 -----------------------------------------------------------------------------
  energy-cutoff  :      600.00
  volume of cell :       11.26
      direct lattice vectors                 reciprocal lattice vectors
     0.000000000  1.779122977  1.779122977    -0.281037346  0.281037346  0.281037346
     1.779122977  0.000000000  1.779122977     0.281037346 -0.281037346  0.281037346
     1.779122977  1.779122977  0.000000000     0.281037346  0.281037346 -0.281037346
  length of vectors
     2.516059844  2.516059844  2.516059844     0.486770962  0.486770962  0.486770962

VASP's OUTCAR for Cu, relaxed in r2SCAN+rVV10
  FREE ENERGIE OF THE ION-ELECTRON SYSTEM (eV)
  ---------------------------------------------------
  free  energy   TOTEN  =       -10.54702623 eV
  energy  without entropy=      -10.54551812  energy(sigma->0) =      -10.54627217
  in kB     -15.58935   -15.58935   -15.58935    -0.00000     0.00000     0.00000
  external pressure =      -15.59 kB  Pullay stress =        0.00 kB
 VOLUME and BASIS-vectors are now :
 -----------------------------------------------------------------------------
  energy-cutoff  :      600.00
  volume of cell :       11.29
      direct lattice vectors                 reciprocal lattice vectors
     0.000000000  1.780353167  1.780353167    -0.280843155  0.280843155  0.280843155
     1.780353167  0.000000000  1.780353167     0.280843155 -0.280843155  0.280843155
     1.780353167  1.780353167 -0.000000000     0.280843155  0.280843155 -0.280843155
  length of vectors
     2.517799595  2.517799595  2.517799595     0.486434613  0.486434613  0.486434613

VASP's OUTCAR for SiCl4, relaxed in r2SCAN+D3(BJ)
  FREE ENERGIE OF THE ION-ELECTRON SYSTEM (eV)
  ---------------------------------------------------
  free  energy   TOTEN  =      -324.08562382 eV
  energy  without entropy=     -324.08562382  energy(sigma->0) =     -324.08562382
 Edisp (eV)   -3.27720
  in kB      -0.09832    -0.09832    -0.09832    -0.00000    -0.00000    -0.00000
  external pressure =       -0.10 kB  Pullay stress =        0.00 kB
 VOLUME and BASIS-vectors are now :
 -----------------------------------------------------------------------------
  energy-cutoff  :      600.00
  volume of cell :     1116.47
      direct lattice vectors                 reciprocal lattice vectors
    10.374054081 -0.000000000  0.000000000     0.096394331  0.000000000  0.000000000
     0.000000000 10.374054081  0.000000000     0.000000000  0.096394331 -0.000000000
     0.000000000  0.000000000 10.374054081    -0.000000000  0.000000000  0.096394331
  length of vectors
    10.374054081 10.374054081 10.374054081     0.096394331  0.096394331  0.096394331

VASP's OUTCAR for SiCl4, relaxed in r2SCAN+D4
  FREE ENERGIE OF THE ION-ELECTRON SYSTEM (eV)
  ---------------------------------------------------
  free  energy   TOTEN  =      -323.81952690 eV
  energy  without entropy=     -323.81952690  energy(sigma->0) =     -323.81952690
  Edisp (eV):   -2.98252
  in kB       0.03490     0.03490     0.03490     0.00000     0.00000     0.00000
  external pressure =        0.03 kB  Pullay stress =        0.00 kB
 VOLUME and BASIS-vectors are now :
 -----------------------------------------------------------------------------
  energy-cutoff  :      600.00
  volume of cell :     1126.16
      direct lattice vectors                 reciprocal lattice vectors
    10.403995757 -0.000000000  0.000000000     0.096116917  0.000000000  0.000000000
     0.000000000 10.403995757  0.000000000     0.000000000  0.096116917 -0.000000000
     0.000000000  0.000000000 10.403995757    -0.000000000  0.000000000  0.096116917
  length of vectors
    10.403995757 10.403995757 10.403995757     0.096116917  0.096116917  0.096116917

VASP's OUTCAR for SiCl4, relaxed in r2SCAN+rVV10
  FREE ENERGIE OF THE ION-ELECTRON SYSTEM (eV)
  ---------------------------------------------------
  free  energy   TOTEN  =      -312.61001682 eV
  energy  without entropy=     -312.61001682  energy(sigma->0) =     -312.61001682
  in kB      -0.23573    -0.23573    -0.23573    -0.00000     0.00000     0.00000
  external pressure =       -0.24 kB  Pullay stress =        0.00 kB
 VOLUME and BASIS-vectors are now :
 -----------------------------------------------------------------------------
  energy-cutoff  :      600.00
  volume of cell :     1089.91
      direct lattice vectors                 reciprocal lattice vectors
    10.291140716  0.000000000  0.000000000     0.097170958  0.000000000  0.000000000
     0.000000000 10.291140716  0.000000000     0.000000000  0.097170958  0.000000000
     0.000000000  0.000000000 10.291140716     0.000000000  0.000000000  0.097170958
  length of vectors
    10.291140716 10.291140716 10.291140716     0.097170958  0.097170958  0.097170958

VASP's OUTCAR for Cu9Se5, relaxed in r2SCAN+D3(BJ)
  FREE ENERGIE OF THE ION-ELECTRON SYSTEM (eV)
  ---------------------------------------------------
  free  energy   TOTEN  =      -173.79671189 eV
  energy  without entropy=     -173.77490625  energy(sigma->0) =     -173.78580907
 Edisp (eV)   -3.05769
  in kB      -7.62286    -7.62286    -8.58522    -0.00003    -0.00000    -0.00000
  external pressure =       -7.94 kB  Pullay stress =        0.00 kB
 VOLUME and BASIS-vectors are now :
 -----------------------------------------------------------------------------
  energy-cutoff  :      600.00
  volume of cell :      225.23
      direct lattice vectors                 reciprocal lattice vectors
    -0.000000000 -0.000000000 -5.617351377    -0.111671437 -0.000000000 -0.178019841
     4.477420665 -4.477420665 -2.808675689     0.111671437 -0.111671437  0.000000000
    -4.477420665 -4.477420665  2.808675689    -0.111671437 -0.111671437  0.000000000
  length of vectors
     5.617351377  6.926994352  6.926994352     0.210146553  0.157927261  0.157927261

VASP's OUTCAR for Cu9Se5, relaxed in r2SCAN+D4
  FREE ENERGIE OF THE ION-ELECTRON SYSTEM (eV)
  ---------------------------------------------------
  free  energy   TOTEN  =      -173.07533196 eV
  energy  without entropy=     -173.05344535  energy(sigma->0) =     -173.06438865
  Edisp (eV):   -2.31460
  in kB      -8.01405    -8.01405    -9.00722    -0.00003    -0.00000     0.00000
  external pressure =       -8.35 kB  Pullay stress =        0.00 kB
 VOLUME and BASIS-vectors are now :
 -----------------------------------------------------------------------------
  energy-cutoff  :      600.00
  volume of cell :      227.28
      direct lattice vectors                 reciprocal lattice vectors
    -0.000000000 -0.000000000 -5.650309444    -0.111491007  0.000000000 -0.176981457
     4.484666662 -4.484666662 -2.825154722     0.111491007 -0.111491007  0.000000000
    -4.484666662 -4.484666662  2.825154722    -0.111491007 -0.111491007  0.000000000
  length of vectors
     5.650309444  6.943051875  6.943051875     0.209171415  0.157672093  0.157672093

VASP's OUTCAR for Cu9Se5, relaxed in r2SCAN+rVV10
  FREE ENERGIE OF THE ION-ELECTRON SYSTEM (eV)
  ---------------------------------------------------
  free  energy   TOTEN  =      -167.07686673 eV
  energy  without entropy=     -167.05480374  energy(sigma->0) =     -167.06583524
  in kB      -7.94813    -7.94813    -8.84946     0.00003    -0.00000     0.00000
  external pressure =       -8.25 kB  Pullay stress =        0.00 kB
 VOLUME and BASIS-vectors are now :
 -----------------------------------------------------------------------------
  energy-cutoff  :      600.00
  volume of cell :      227.92
      direct lattice vectors                 reciprocal lattice vectors
    -0.000000000 -0.000000000 -5.660815639    -0.111438204  0.000000000 -0.176652988
     4.486791604 -4.486791604 -2.830407820     0.111438204 -0.111438204  0.000000000
    -4.486791604 -4.486791604  2.830407820    -0.111438204 -0.111438204  0.000000000
  length of vectors
     5.660815639  6.947935393  6.947935393     0.208865391  0.157597420  0.157597420

VASP's OUTCAR for SiCl4 gas, relaxed in r2SCAN+D3(BJ)
  FREE ENERGIE OF THE ION-ELECTRON SYSTEM (eV)
  ---------------------------------------------------
  free  energy   TOTEN  =       -40.02316652 eV
  energy  without entropy=      -40.02316652  energy(sigma->0) =      -40.02316652
 Edisp (eV)   -0.06569
  in kB      -0.02161    -0.02218    -0.02273     0.00137    -0.00075    -0.00050
  external pressure =       -0.02 kB  Pullay stress =        0.00 kB
 VOLUME and BASIS-vectors are now :
 -----------------------------------------------------------------------------
  energy-cutoff  :      600.00
  volume of cell :     2568.43
      direct lattice vectors                 reciprocal lattice vectors
    13.407580000 -0.000000000 -0.000000000     0.074584675 -0.000000000 -0.000000000
     0.000000000 13.708620000  0.000000000     0.000000000  0.072946803 -0.000000000
     0.000000000  0.000000000 13.974080000     0.000000000 -0.000000000  0.071561062
  length of vectors
    13.407580000 13.708620000 13.974080000     0.074584675  0.072946803  0.071561062

VASP's OUTCAR for SiCl4 gas, relaxed in r2SCAN+D4
  FREE ENERGIE OF THE ION-ELECTRON SYSTEM (eV)
  ---------------------------------------------------
  free  energy   TOTEN  =       -40.01723290 eV
  energy  without entropy=      -40.01723290  energy(sigma->0) =      -40.01723290
  Edisp (eV):   -0.05976
  in kB      -0.02166    -0.02223    -0.02277     0.00138    -0.00075    -0.00050
  external pressure =       -0.02 kB  Pullay stress =        0.00 kB
 VOLUME and BASIS-vectors are now :
 -----------------------------------------------------------------------------
  energy-cutoff  :      600.00
  volume of cell :     2568.43
      direct lattice vectors                 reciprocal lattice vectors
    13.407580000 -0.000000000 -0.000000000     0.074584675 -0.000000000 -0.000000000
     0.000000000 13.708620000  0.000000000     0.000000000  0.072946803 -0.000000000
     0.000000000  0.000000000 13.974080000     0.000000000 -0.000000000  0.071561062
  length of vectors
    13.407580000 13.708620000 13.974080000     0.074584675  0.072946803  0.071561062

VASP's OUTCAR for SiCl4 gas, relaxed in r2SCAN+rVV10
  FREE ENERGIE OF THE ION-ELECTRON SYSTEM (eV)
  ---------------------------------------------------
  free  energy   TOTEN  =       -38.56402151 eV
  energy  without entropy=      -38.56402151  energy(sigma->0) =      -38.56402151
  in kB      -0.02278    -0.02379    -0.02442     0.00188    -0.00099    -0.00020
  external pressure =       -0.02 kB  Pullay stress =        0.00 kB
 VOLUME and BASIS-vectors are now :
 -----------------------------------------------------------------------------
  energy-cutoff  :      600.00
  volume of cell :     2568.43
      direct lattice vectors                 reciprocal lattice vectors
    13.407580000 -0.000000000 -0.000000000     0.074584675 -0.000000000 -0.000000000
     0.000000000 13.708620000  0.000000000     0.000000000  0.072946803 -0.000000000
     0.000000000  0.000000000 13.974080000     0.000000000 -0.000000000  0.071561062
  length of vectors
    13.407580000 13.708620000 13.974080000     0.074584675  0.072946803  0.071561062
